# Thermal expansion and heat capacity: Lu3B8Sb5O24, polymorph S75

The nominal charges in Lu3B8Sb5O24 are Lu +3, B +3, Sb +3 and O -2.

Thermal expansion and heat capacity of polymorph S75, from harmonic phonons in the learned potential
| At 300 K | Value | Error bar | The bar covers |
| --- | --- | --- | --- |
| Volume expansion, first order (10⁻⁶/K) | 27.7 | ±10.2 | supercell, mesh and strain; the two theories |
| Volume expansion, quasi-harmonic over volume (10⁻⁶/K) | 18.5 | ±9.2 | the two theories; the fit's range |
| Grüneisen parameter, αBV/Cv | 0.92 | ±0.35 | supercell, mesh and strain; the two theories |
| Cp (J/(K mol of atoms)) | 16.44 | ±0.11 | supercell, mesh and strain; the expansion's bar |
| Vibrational entropy (J/(K mol of atoms)) | 18.23 | ±0.01 | supercell, mesh and strain |
| Static bulk modulus (GPa) | 76.6 | ±0.7 | supercell, mesh and strain |
| Bulk modulus, quasi-harmonic over volume (GPa) | 64.6 | ±3.6 | the fit's range |
| Cp (J/(g K)) | 0.410 | ±0.003 | supercell, mesh and strain; the expansion's bar |
| Debye temperature of the hot limit, from the mean square frequency (K) | 1188 | not calculated | nothing |

Linear expansion of S75 at 300 K, to first order (10⁻⁶/K)
| Run | Along a | Along b | Along c | Least principal value | Middle | Greatest |
| --- | --- | --- | --- | --- | --- | --- |
| Main | 16.7 | 6.4 | 3.3 | 2.6 | 6.7 | 18.4 |
| Repeated with other settings | 10.2 | 4.6 | 6.4 | 3.6 | 6.4 | 13.3 |

Against temperature
| T (K) | Volume expansion, first order (10⁻⁶/K) | Volume expansion, quasi-harmonic over volume (10⁻⁶/K) | Cp, first order (J/(g K)) | Bulk modulus, quasi-harmonic over volume (GPa) |
| --- | --- | --- | --- | --- |
| 100 | 18.0 | 10.7 | 0.189 | 67.6 |
| 200 | 25.0 | 16.0 | 0.325 | 66.2 |
| 300 | 27.7 | 18.5 | 0.410 | 64.6 |
| 400 | 29.1 | 20.3 | 0.468 | 63.0 |
| 600 | 30.6 | 23.0 | 0.539 | 59.7 |
| 900 | 31.5 | 26.7 | 0.588 | 54.5 |

Sources of the error bar on the first-order volume expansion of S75, added in quadrature
| Source | Arithmetic | Change (10⁻⁶/K) |
| --- | --- | --- |
| supercell, mesh and strain | 23.17 − 27.68 | −4.51 |
| the two theories | 18.50 − 27.68 | −9.18 |

Limits and warnings
No bar covers anharmonicity beyond the quasi-harmonic level or the functional's error.
Even at 100 K the two routes give 18.0 and 10.7 × 10⁻⁶/K for S75, so their difference may be partly numerical.
With the force constants interpolated between the supercell's own wave vectors, S75 has imaginary modes down to 0.06i THz, which are left out of any sum that meets them. At q = (−1/23, −1/23, 1/23) in the conventional cell's reciprocal axes, interpolation gives 0.06i THz, and a supercell that holds that wave vector gives 0.26 THz. So that mode is an artefact of the interpolation.
For Sb in S75 43% of the rms force isn't harmonic at 600 K, so that element's motion is rough from there.
No separate long-range electric term is added to the phonons, so the splitting of longitudinal from transverse optical modes is missing at Γ and rough near it.
Values above room temperature assume that the phase survives.

Wall time and hardware
The relaxation and the phonons at rest, under strain and at each volume, with their tests, in the learned potential, for S75 (40 atoms in the cell): 228 s on one H100 and 20 CPU cores, both shared with up to five other calculations.


The route over volume fits a parabola to the phonons' free energy and entropy. On the same volumes, other polynomials give:
| T (K) | Fit | Volume expansion (10⁻⁶/K) | Bulk modulus (GPa) |
| --- | --- | --- | --- |
| 300 | Parabola, as above | 18.5 | 64.6 |
| 300 | Cubic | 19.7 | 70.2 |
| 300 | Quartic | 18.2 | 80.4 |
| 900 | Parabola, as above | 26.7 | 54.5 |
| 900 | Cubic | 22.6 | 65.0 |
| 900 | Quartic | 18.2 | 75.2 |
So these quasi-harmonic values hang on the fit's order, which no bar covers. The higher orders also follow the noise more, so they
  don't replace the parabola's.